# A search under pressure: MgCu2Se3O8

DFT here is VASP in r²SCAN+rVV10.

S637 at 5 GPa, as DFT relaxed it:
C2; a 9.299, b 5.624, c 7.033, α 90.0, β 118.1, γ 90.0
Mg 2a 0.000 0.484 0.000
Cu 4c 0.351 0.662 0.495
Se 4c 0.349 0.499 0.057
Se 2b 0.000 0.705 0.500
O 4c 0.160 0.526 0.557
O 4c 0.968 0.750 0.175
O 4c 0.245 0.505 0.203
O 4c 0.990 0.214 0.194
Mg has 6 O at 2.04–2.07 Å; Cu has 4 O at 2.00–2.16 Å; Se has 2 or 3 O at 1.68–1.74 Å.

VASP's OSZICAR for S637 at 5 GPa, and the stress from its OUTCAR, to which the script adds a correction for the finite basis (the Pulay stress):
       N       E                     dE             d eps       ncg     rms          rms(c)
DAV:   1    -0.128482728328E+03   -0.12848E+03   -0.21835E+00 11120   0.146E+01    0.280E+00
DAV:   2    -0.128479505620E+03    0.32227E-02   -0.97539E-01 11792   0.100E+01    0.239E+00
DAV:   3    -0.128429538246E+03    0.49967E-01   -0.30278E-01 11376   0.588E+00    0.540E-01
DAV:   4    -0.128430167144E+03   -0.62890E-03   -0.19524E-02 12464   0.120E+00    0.224E-01
DAV:   5    -0.128430303315E+03   -0.13617E-03   -0.18117E-03 12488   0.469E-01    0.861E-02
DAV:   6    -0.128430304420E+03   -0.11048E-05   -0.18857E-04 11976   0.125E-01    0.559E-02
DAV:   7    -0.128430305791E+03   -0.13706E-05   -0.86790E-05 14128   0.816E-02    0.117E-02
DAV:   8    -0.128430308114E+03   -0.23229E-05   -0.49019E-06  5568   0.311E-02
   1 F= -.12843031E+03 E0= -.12843031E+03  d E =-.339608E-17
  in kB      46.37882    46.68262    47.15412    -0.00000    -0.00000     0.07712
  external pressure =       46.74 kB  Pullay stress =        0.00 kB

S1168 at 5 GPa, as DFT relaxed it:
C2; a 9.317, b 5.551, c 6.236, α 90.0, β 91.9, γ 90.0
Mg 2b 0.500 0.267 0.500
Cu 4c 0.856 0.925 0.998
Se 2a 0.500 0.973 0.000
Se 4c 0.327 0.754 0.429
O 4c 0.588 0.998 0.685
O 4c 0.098 0.013 0.696
O 4c 0.336 0.278 0.707
O 4c 0.363 0.794 0.921
Mg has 6 O at 2.03–2.04 Å; Cu has 4 O at 1.99–2.24 Å; Se has 2 or 3 O at 1.68–1.73 Å.

VASP's OSZICAR for S1168 at 5 GPa, and the stress from its OUTCAR, to which the script adds a correction for the finite basis (the Pulay stress):
       N       E                     dE             d eps       ncg     rms          rms(c)
DAV:   1    -0.128318831974E+03   -0.12832E+03   -0.20788E+00  6128   0.142E+01    0.245E+00
DAV:   2    -0.128315665417E+03    0.31666E-02   -0.70647E-01  6304   0.812E+00    0.199E+00
DAV:   3    -0.128281376898E+03    0.34289E-01   -0.22688E-01  6056   0.510E+00    0.545E-01
DAV:   4    -0.128281510675E+03   -0.13378E-03   -0.18902E-02  6632   0.118E+00    0.225E-01
DAV:   5    -0.128281596613E+03   -0.85938E-04   -0.16325E-03  6464   0.449E-01    0.898E-02
DAV:   6    -0.128281611469E+03   -0.14856E-04   -0.17076E-04  6144   0.112E-01    0.574E-02
DAV:   7    -0.128281614034E+03   -0.25658E-05   -0.87535E-05  7200   0.842E-02    0.109E-02
DAV:   8    -0.128281615954E+03   -0.19194E-05   -0.55754E-06  2992   0.349E-02
   1 F= -.12828162E+03 E0= -.12828162E+03  d E =-.170843E-23
  in kB      45.87768    46.48904    45.91977     0.00000     0.00000    -0.49792
  external pressure =       46.10 kB  Pullay stress =        0.00 kB

P1 at 5 GPa, as DFT relaxed it:
P1; a 4.475, b 5.953, c 6.961, α 105.9, β 96.0, γ 106.7
Mg 0.264 0.527 0.376
Cu 0.223 0.500 0.895
Cu 0.693 0.264 0.632
Se 0.628 0.212 0.049
Se 0.930 0.925 0.297
Se 0.894 0.863 0.727
O 0.970 0.223 0.448
O 0.093 0.826 0.505
O 0.940 0.483 0.132
O 0.136 0.787 0.877
O 0.582 0.599 0.628
O 0.543 0.792 0.278
O 0.437 0.262 0.838
O 0.392 0.256 0.213
Mg has 6 O at 1.97–2.14 Å; Cu has 3 O at 1.89–2.20 Å; Se has 3 O at 1.65–1.87 Å.

VASP's OSZICAR for P1 at 5 GPa, and the stress from its OUTCAR, to which the script adds a correction for the finite basis (the Pulay stress):
       N       E                     dE             d eps       ncg     rms          rms(c)
DAV:   1    -0.128631715249E+03   -0.12863E+03   -0.40940E+00  7976   0.227E+01    0.710E+00
DAV:   2    -0.128466010717E+03    0.16570E+00   -0.50872E+00  7608   0.338E+01    0.502E+00
DAV:   3    -0.128282077898E+03    0.18393E+00   -0.12825E+00  7600   0.124E+01    0.741E-01
DAV:   4    -0.128283653552E+03   -0.15757E-02   -0.75262E-02 10464   0.305E+00    0.587E-01
DAV:   5    -0.128283569512E+03    0.84040E-04   -0.95710E-03 10960   0.104E+00    0.416E-01
DAV:   6    -0.128283422517E+03    0.14699E-03   -0.62729E-03 10960   0.106E+00    0.143E-01
DAV:   7    -0.128283297461E+03    0.12506E-03   -0.13683E-03  9896   0.528E-01    0.925E-02
DAV:   8    -0.128283296594E+03    0.86681E-06   -0.47161E-04 11528   0.189E-01    0.308E-02
DAV:   9    -0.128283301568E+03   -0.49740E-05   -0.44451E-05  7624   0.784E-02    0.842E-03
DAV:  10    -0.128283301878E+03   -0.30960E-06   -0.58969E-06  5336   0.289E-02
   1 F= -.12828330E+03 E0= -.12828330E+03  d E =-.871255E-25
  in kB      46.46388    46.43635    46.35864    -0.04318    -0.02687    -0.04006
  external pressure =       46.42 kB  Pullay stress =        0.00 kB

S817 at 5 GPa, as DFT relaxed it:
P1; a 5.282, b 6.060, c 6.629, α 114.9, β 97.4, γ 102.0
Mg 0.682 0.148 0.920
Cu 0.543 0.989 0.428
Cu 0.981 0.654 0.215
Se 0.506 0.610 0.937
Se 0.298 0.292 0.309
Se 0.062 0.858 0.622
O 0.250 0.967 0.200
O 0.764 0.479 0.884
O 0.565 0.358 0.208
O 0.056 0.320 0.130
O 0.355 0.086 0.667
O 0.850 0.041 0.647
O 0.525 0.772 0.787
O 0.719 0.847 0.207
Mg has 6 O at 2.00–2.10 Å; Cu has 4 O at 1.84–2.17 Å; Se has 2 or 3 O at 1.66–1.78 Å; Cu–Se contacts of 2.38 Å.

VASP's OSZICAR for S817 at 5 GPa, and the stress from its OUTCAR, to which the script adds a correction for the finite basis (the Pulay stress):
       N       E                     dE             d eps       ncg     rms          rms(c)
DAV:   1    -0.134166178759E+03   -0.13417E+03   -0.49752E+01  8160   0.950E+01    0.314E+01
DAV:   2    -0.140864150899E+03   -0.66980E+01   -0.17909E+02  8160   0.166E+02    0.524E+01
DAV:   3    -0.130696170836E+03    0.10168E+02   -0.30931E+01  8160   0.623E+01    0.138E+01
DAV:   4    -0.128457329501E+03    0.22388E+01   -0.62311E+00  8536   0.588E+01    0.117E+01
DAV:   5    -0.128488386116E+03   -0.31057E-01   -0.92695E+00 11008   0.266E+01    0.709E+00
DAV:   6    -0.128406983215E+03    0.81403E-01   -0.51668E-01  8864   0.736E+00    0.462E+00
DAV:   7    -0.128371151249E+03    0.35832E-01   -0.80591E-02 10152   0.243E+00    0.434E+00
DAV:   8    -0.128314282436E+03    0.56869E-01   -0.48877E-01 10648   0.687E+00    0.283E+00
DAV:   9    -0.128284483170E+03    0.29799E-01   -0.10077E-01 10392   0.404E+00    0.145E+00
DAV:  10    -0.128276557418E+03    0.79258E-02   -0.35582E-02 11928   0.246E+00    0.588E-01
DAV:  11    -0.128277738735E+03   -0.11813E-02   -0.49501E-03  9008   0.673E-01    0.476E-01
DAV:  12    -0.128276881589E+03    0.85715E-03   -0.29556E-03  8160   0.776E-01    0.142E-01
DAV:  13    -0.128276874439E+03    0.71498E-05   -0.91713E-04 12280   0.277E-01    0.840E-02
DAV:  14    -0.128276873556E+03    0.88259E-06   -0.17311E-04  8432   0.207E-01    0.524E-02
DAV:  15    -0.128276868152E+03    0.54044E-05   -0.17870E-05  6032   0.611E-02    0.377E-02
DAV:  16    -0.128276867343E+03    0.80899E-06   -0.19271E-05  6376   0.302E-02
   1 F= -.12827687E+03 E0= -.12827687E+03  d E =-.117817E-08
  in kB      48.15619    47.71858    48.05548    -0.08641    -0.11350     0.03279
  external pressure =       47.98 kB  Pullay stress =        0.00 kB

CuSe2 at 5 GPa, as DFT relaxed it:
Pa-3; a 5.984, b 5.984, c 5.984, α 90.0, β 90.0, γ 90.0
Cu 4b 0.500 0.500 0.500
Se 8c 0.887 0.887 0.887
Cu has 6 neighbours at 2.51 Å; Se has 4 neighbours at 2.34–2.51 Å.

VASP's OSZICAR for CuSe2 at 5 GPa, and the stress from its OUTCAR, to which the script adds a correction for the finite basis (the Pulay stress):
       N       E                     dE             d eps       ncg     rms          rms(c)
DAV:   1    -0.157937035931E+03   -0.15794E+03   -0.69524E+00  4392   0.310E+01    0.112E+01
DAV:   2    -0.157707599685E+03    0.22944E+00   -0.96837E+00  3912   0.563E+01    0.888E+00
DAV:   3    -0.157041507628E+03    0.66609E+00   -0.23363E+00  3984   0.264E+01    0.624E-01
DAV:   4    -0.157059724130E+03   -0.18217E-01   -0.17835E-01  4096   0.278E+00    0.473E-01
DAV:   5    -0.157061448834E+03   -0.17247E-02   -0.12293E-02  4472   0.697E-01    0.924E-02
DAV:   6    -0.157061434788E+03    0.14046E-04   -0.44634E-04  4080   0.247E-01    0.916E-02
DAV:   7    -0.157061429542E+03    0.52459E-05   -0.10107E-04  4736   0.526E-02    0.248E-02
DAV:   8    -0.157061430790E+03   -0.12476E-05   -0.12976E-05  3000   0.356E-02
   1 F= -.15706143E+03 E0= -.15703969E+03  d E =-.434717E-01
  in kB      45.13077    45.13077    45.13077     0.00000     0.00000    -0.00000
  external pressure =       45.13 kB  Pullay stress =        0.00 kB

Cu3Se2 at 5 GPa, as DFT relaxed it:
P-421m; a 6.133, b 6.133, c 4.303, α 90.0, β 90.0, γ 90.0
Cu 2b 0.500 0.500 0.500
Cu 4e 0.854 0.354 0.267
Se 4e 0.736 0.236 0.773
Cu has 7 or 8 neighbours at 2.36–2.55 Å; Se has 6 neighbours at 2.36–2.47 Å.

VASP's OSZICAR for Cu3Se2 at 5 GPa, and the stress from its OUTCAR, to which the script adds a correction for the finite basis (the Pulay stress):
       N       E                     dE             d eps       ncg     rms          rms(c)
DAV:   1     0.897286715553E+03    0.89729E+03   -0.47644E+04 12000   0.179E+03
DAV:   2    -0.669811059249E+02   -0.96427E+03   -0.91094E+03 12692   0.508E+02
DAV:   3    -0.141867234158E+03   -0.74886E+02   -0.70252E+02 15776   0.159E+02
DAV:   4    -0.147879301579E+03   -0.60121E+01   -0.59309E+01 19372   0.502E+01
DAV:   5    -0.148056424174E+03   -0.17712E+00   -0.17662E+00 15952   0.730E+00
DAV:   6    -0.148062411566E+03   -0.59874E-02   -0.59826E-02 19768   0.126E+00    0.247E+01
DAV:   7    -0.121490232454E+03    0.26572E+02   -0.59905E+01 13744   0.929E+01    0.250E+01
DAV:   8    -0.121794217417E+03   -0.30398E+00   -0.53168E+00 17376   0.246E+01    0.161E+01
DAV:   9    -0.121725091010E+03    0.69126E-01   -0.17895E+00 15328   0.179E+01    0.486E+00
DAV:  10    -0.121685946424E+03    0.39145E-01   -0.18723E-01 17192   0.365E+00    0.251E+00
DAV:  11    -0.121667525320E+03    0.18421E-01   -0.26217E-01 20120   0.642E+00    0.825E-01
DAV:  12    -0.121672372433E+03   -0.48471E-02   -0.41334E-02 15256   0.189E+00    0.494E-01
DAV:  13    -0.121666288783E+03    0.60836E-02   -0.26321E-02 18656   0.217E+00    0.345E-01
DAV:  14    -0.121666598746E+03   -0.30996E-03   -0.63610E-03 15856   0.579E-01    0.221E-01
DAV:  15    -0.121667009201E+03   -0.41045E-03   -0.14117E-03 18088   0.298E-01    0.168E-01
DAV:  16    -0.121667204716E+03   -0.19551E-03   -0.26716E-04 18968   0.165E-01    0.911E-02
DAV:  17    -0.121667331124E+03   -0.12641E-03   -0.13723E-04 17856   0.113E-01    0.645E-02
DAV:  18    -0.121667376271E+03   -0.45147E-04   -0.34288E-05 15368   0.517E-02    0.665E-02
DAV:  19    -0.121667352826E+03    0.23445E-04   -0.52079E-06  8564   0.309E-02    0.721E-02
DAV:  20    -0.121667515645E+03   -0.16282E-03   -0.38911E-04 16352   0.222E-01    0.403E-02
DAV:  21    -0.121667583950E+03   -0.68305E-04   -0.19684E-04 16960   0.130E-01    0.301E-02
DAV:  22    -0.121667626610E+03   -0.42660E-04   -0.19311E-04 18108   0.125E-01    0.133E-02
DAV:  23    -0.121667652290E+03   -0.25680E-04   -0.70920E-05 16840   0.708E-02    0.149E-02
DAV:  24    -0.121667659979E+03   -0.76894E-05   -0.64357E-05 17496   0.748E-02    0.598E-03
DAV:  25    -0.121667666652E+03   -0.66723E-05   -0.29371E-05 14400   0.439E-02    0.289E-03
DAV:  26    -0.121667667570E+03   -0.91786E-06   -0.36521E-06  7012   0.171E-02
   1 F= -.12166767E+03 E0= -.12164432E+03  d E =-.466875E-01  mag=     0.0004
  in kB      41.51049    41.51049    42.61321     0.00000    -0.00000     0.00000
  external pressure =       41.88 kB  Pullay stress =        0.00 kB

CuSeO3 at 5 GPa, as DFT relaxed it:
Pnma; a 5.842, b 7.154, c 5.160, α 90.0, β 90.0, γ 90.0
Cu 4a 0.500 0.000 0.500
Se 4c 0.528 0.250 0.996
O 8d 0.698 0.431 0.894
O 4c 0.567 0.250 0.331
Cu has 4 O at 1.91–2.03 Å; Se has 3 O at 1.72–1.75 Å.

VASP's OSZICAR for CuSeO3 at 5 GPa, and the stress from its OUTCAR, to which the script adds a correction for the finite basis (the Pulay stress):
       N       E                     dE             d eps       ncg     rms          rms(c)
DAV:   1     0.181856494991E+04    0.18186E+04   -0.78947E+04  7104   0.182E+03
DAV:   2     0.579817066958E+01   -0.18128E+04   -0.16806E+04  9307   0.808E+02
DAV:   3    -0.236045021695E+03   -0.24184E+03   -0.23257E+03 10952   0.258E+02
DAV:   4    -0.248558850112E+03   -0.12514E+02   -0.12145E+02 10688   0.687E+01
DAV:   5    -0.249125959161E+03   -0.56711E+00   -0.55990E+00 11408   0.141E+01
DAV:   6    -0.249154858254E+03   -0.28899E-01   -0.28770E-01 10346   0.310E+00    0.345E+01
DAV:   7    -0.187310867629E+03    0.61844E+02   -0.60362E+01 10784   0.612E+01    0.381E+01
DAV:   8    -0.185493337164E+03    0.18175E+01   -0.11505E+01 10608   0.190E+01    0.283E+01
DAV:   9    -0.184309425830E+03    0.11839E+01   -0.45381E+00 10944   0.153E+01    0.126E+01
DAV:  10    -0.184585361171E+03   -0.27594E+00   -0.33815E+00 12768   0.137E+01    0.420E+00
DAV:  11    -0.184446086911E+03    0.13927E+00   -0.46132E-01 10928   0.607E+00    0.217E+00
DAV:  12    -0.184410403965E+03    0.35683E-01   -0.23513E-01 12784   0.408E+00    0.651E-01
DAV:  13    -0.184413675943E+03   -0.32720E-02   -0.15742E-02  8688   0.780E-01    0.485E-01
DAV:  14    -0.184414252174E+03   -0.57623E-03   -0.41697E-03  9488   0.675E-01    0.137E-01
DAV:  15    -0.184414594535E+03   -0.34236E-03   -0.15540E-03 11944   0.335E-01    0.850E-02
DAV:  16    -0.184414574032E+03    0.20503E-04   -0.23813E-04 11424   0.129E-01    0.343E-02
DAV:  17    -0.184414615446E+03   -0.41413E-04   -0.43486E-05  7872   0.689E-02    0.272E-02
DAV:  18    -0.184414625248E+03   -0.98024E-05   -0.35501E-05  6184   0.514E-02    0.147E-02
DAV:  19    -0.184414622912E+03    0.23360E-05   -0.28870E-06  4200   0.147E-02
   1 F= -.18441462E+03 E0= -.18441462E+03  d E =-.281880E-24  mag=     4.0000
  in kB      46.31310    46.18090    46.21476     0.00000     0.00000    -0.00000
  external pressure =       46.24 kB  Pullay stress =        0.00 kB

MgSeO3 at 5 GPa, as DFT relaxed it:
Pnma; a 5.796, b 7.476, c 4.932, α 90.0, β 90.0, γ 90.0
Mg 4b 0.000 0.000 0.500
Se 4c 0.014 0.250 0.982
O 8d 0.181 0.424 0.859
O 4c 0.067 0.250 0.324
Mg has 6 O at 2.06–2.13 Å; Se has 3 O at 1.72–1.73 Å.

VASP's OSZICAR for MgSeO3 at 5 GPa, and the stress from its OUTCAR, to which the script adds a correction for the finite basis (the Pulay stress):
       N       E                     dE             d eps       ncg     rms          rms(c)
DAV:   1    -0.178299800361E+03   -0.17830E+03   -0.41319E+00  4168   0.200E+01    0.221E+00
DAV:   2    -0.178250680884E+03    0.49119E-01   -0.23453E-01  4472   0.365E+00    0.700E-01
DAV:   3    -0.178250780748E+03   -0.99864E-04   -0.17236E-02  4016   0.622E-01    0.348E-01
DAV:   4    -0.178250455386E+03    0.32536E-03   -0.26514E-03  3896   0.257E-01    0.763E-02
DAV:   5    -0.178250441050E+03    0.14336E-04   -0.30385E-04  4504   0.170E-01    0.171E-02
DAV:   6    -0.178250448971E+03   -0.79211E-05   -0.35747E-05  3640   0.291E-02    0.835E-03
DAV:   7    -0.178250451100E+03   -0.21289E-05   -0.41007E-06  2232   0.163E-02
   1 F= -.17825045E+03 E0= -.17825045E+03  d E =-.435880E-21
  in kB      48.06149    47.87539    47.99002     0.00000     0.00000     0.00000
  external pressure =       47.98 kB  Pullay stress =        0.00 kB
